# Carrier masses: ZrTa2In3F23, polymorph F3

The nominal charges in ZrTa2In3F23 are Zr +4, Ta +5, In +3 and F -1.

Band edges (VASP, r²SCAN without spin–orbit coupling; interpolated by BoltzTraP2)
| State | Share that it stands for at 300 K | k-points | Valence top (eV) | Conduction bottom (eV) | Gap (eV) | Fit's miss at held-out points (meV) |
| --- | --- | --- | --- | --- | --- | --- |
| F3-1 | 1.00 | 68 | −1.636 | 3.958 | 5.594 | 0.8 |

Effective masses at 300 K and a net doping of 10¹⁷ per cm³, in mₑ (BoltzTraP2; the conductivity mass is the harmonic mean of three perpendicular axes; k and [u v w], a lattice direction within 8°, refer to the cell that was run, which may be oblique and unlike the conventional one, and directions in round brackets are Cartesian in its frame; ± is the largest change with a tenth of the k-points left out)
| State | Carriers | Edge's character in the run that relaxed the cell | Edge at k | Valleys there, with spin | Band's width (eV) | Conductivity mass | Lightest | Heaviest | Density-of-states mass |
| --- | --- | --- | --- | --- | --- | --- | --- | --- | --- |
| F3-1 | holes | F p 98% | (0.5, 0, 0) | 2 | 0.03 | over 30 | over 30 along [1 0 0] | over 30 along [0 0 1] | flat |
| F3-1 | electrons | In s 65%, F p 15%, F s 11% | (0, 0, 0) | 2 | 0.44 | 1.26 ± 0.02 | 0.77 along [1 1 0] | over 30 along [0 0 1] | 1.6 |

The undoped crystal, with the gap for atoms at rest widened by 4.33 eV, as the dielectric-dependent hybrid of r²SCAN widens it
| State | T (K) | Gap (eV) | N_c (per cm³) | N_v (per cm³) | Carriers of each kind (per cm³) |
| --- | --- | --- | --- | --- | --- |
| F3-1 | 300 | 9.93 | 5.3×10¹⁹ | 1.6×10²¹ | 1.2×10⁻⁶³ |
| F3-1 | 600 | 9.93 | 1.1×10²⁰ | 2.9×10²¹ | 1.1×10⁻²¹ |
| F3-1 | 900 | 9.93 | 1.8×10²⁰ | 4.0×10²¹ | 1.4×10⁻⁷ |

The doped crystal at 300 K with one time between collisions (none for a conductivity mass over 3, and no Hall factor across an axis with such a mass)
| State | Carriers | Hall factor at 10¹⁷, for a field along the lightest, middle and heaviest axes |
| --- | --- | --- |
| F3-1 | electrons | none, none, 1.00 |

No mobility from the Boltzmann equation
For holes: The holes' conductivity mass is over 3 electron masses, so they would go only about an atomic spacing between collisions, and band transport doesn't describe them.
For electrons: It would need the static permittivity and the elastic constants of this cell from DFT.

Wall time and hardware
VASP, r²SCAN, the density and the bands at 68 k-points, with their fit; 58 atoms; 9814 s on 16 CPUs (AMD EPYC)
BoltzTraP2, four fits of the bands with their transport sums; 58 atoms; 35 s on 4 CPUs (AMD EPYC)
BoltzTraP2, one fit with the sums for the Hall factor; 58 atoms; 18 s on 16 CPUs (AMD EPYC)
